# A search for the whole electrode reaction for S473: Mn2Si3S9O

Its self-consistent runs, the preliminary ones and those for corrections included. Energies and band edges depend on the cutoff and k-points, and different programs and functionals share no zero
| Program | Functional | Cutoff (eV) | Cell | Å³/atom | k-points | Energy (eV) | Pressure (GPa) | Largest force (eV/Å) |
| --- | --- | --- | --- | --- | --- | --- | --- | --- |
| VASP | r2scan+rvv10 (spin) | 500 | Mn1S2 | 19.612 | 17 | −34.07931 |  | 0.0379 |
| VASP | r2scan+rvv10 (spin) | 600 | Mn1S2 | 18.336 | 17 | −34.11608 | −0.089 | 0.0013 |
| VASP | r2scan+rvv10 (spin) | 600 | Mn1S2 | 18.295 | 24 | −34.11690 | 0.001 | 0.0049 |
| VASP | r2scan+rvv10 (spin) | 600 | Mn1S2 | 18.295 | 69 | −34.12772 | −0.048 | 0.0079 |
| VASP | r2scan+rvv10 (spin) | 500 | Mn2S4 | 18.295 | 34 | −68.14458 |  | 0.1053 |
| VASP | r2scan+rvv10 (spin) | 500 | Mn1S2 | 18.295 | 29 | −34.11399 |  | 0.0067 |
| VASP | r2scan+rvv10 (spin) | 500 | Mn1S2 | 18.295 | 28 | −34.11139 |  | 0.0089 |
| VASP | r2scan+rvv10 (spin) | 500 | Mn2S4 | 18.295 | 16 | −68.22312 |  | 0.0241 |
| VASP | r2scan+rvv10 (spin) | 500 | Mn2S4 | 18.295 | 36 | −68.14166 |  | 0.1006 |
| VASP | r2scan+rvv10 (spin) | 500 | Mn4S8 | 18.295 | 8 | −136.44594 |  | 0.0183 |
| VASP | r2scan+rvv10 (spin) | 600 | Mn1S2 | 18.295 | 56 | −34.12761 | −0.040 | 0.0071 |
| VASP | r2scan+rvv10 (spin) | 500 | Mn1S2 | 19.612 | 54 | −34.09372 |  | 0.0431 |
| VASP | r2scan+rvv10 (spin) | 500 | Mn2S4 | 19.612 | 92 | −68.11306 |  | 0.1629 |
| VASP | r2scan+rvv10 (spin) | 500 | Mn1S2 | 19.612 | 69 | −34.09368 |  | 0.0434 |
| VASP | r2scan+rvv10 (spin) | 500 | Si3O6 | 12.652 | 13 | −88.07432 |  | 0.0494 |
| VASP | r2scan+rvv10 | 600 | Si3O6 | 12.206 | 7 | −88.09408 | −0.076 | 0.0245 |
| VASP | r2scan+rvv10 | 600 | Si3O6 | 12.206 | 27 | −88.09413 | −0.072 | 0.0242 |
| VASP | r2scan+rvv10 (spin) | 500 | Si4S8 | 24.853 | 9 | −106.35600 |  | 0.0833 |
| VASP | r2scan+rvv10 | 600 | Si4S8 | 22.900 | 6 | −106.43516 | 0.018 | 0.0068 |
| VASP | r2scan+rvv10 | 600 | Si4S8 | 22.822 | 7 | −106.44437 | 0.020 | 0.0027 |
| VASP | r2scan+rvv10 | 600 | Si4S8 | 22.822 | 28 | −106.44898 | 0.082 | 0.0064 |
| VASP | r2scan+rvv10 (spin) | 500 | Si2S4 | 27.699 | 11 | −53.10317 |  | 0.0246 |
| VASP | r2scan+rvv10 | 600 | Si2S4 | 24.279 | 8 | −53.18074 | 0.004 | 0.0025 |
| VASP | r2scan+rvv10 | 600 | Si2S4 | 24.246 | 8 | −53.18081 | 0.006 | 0.0011 |
| VASP | r2scan+rvv10 | 600 | Si2S4 | 24.246 | 30 | −53.17896 | 0.072 | 0.0045 |
| VASP | r2scan+rvv10 (spin) | 500 | Li2O1 | 7.961 | 16 | −19.90133 |  | 0.0000 |
| VASP | r2scan+rvv10 | 600 | Li2O1 | 7.968 | 10 | −19.90801 | 0.002 | 0.0000 |
| VASP | r2scan+rvv10 | 600 | Li2O1 | 7.968 | 35 | −19.90823 | 0.003 | 0.0000 |
| VASP | r2scan+rvv10 (spin) | 500 | Li2S1 | 15.193 | 10 | −20.48585 |  | 0.0000 |
| VASP | r2scan+rvv10 | 600 | Li2S1 | 15.218 | 8 | −20.48852 | 0.004 | 0.0000 |
| VASP | r2scan+rvv10 | 600 | Li2S1 | 15.218 | 22 | −20.49586 | −0.152 | 0.0000 |
| VASP | r2scan+rvv10 (spin) | 500 | Li30Si8 | 15.609 | 3 | −200.65384 |  | 0.0386 |
| VASP | r2scan+rvv10 | 600 | Li30Si8 | 15.679 | 4 | −200.87439 | 0.052 | 0.0097 |
| VASP | r2scan+rvv10 | 600 | Li30Si8 | 15.679 | 10 | −200.82317 | −0.058 | 0.0156 |
| VASP | r2scan+rvv10 (spin) | 500 | Li4Mn2Si2 | 13.891 | 9 | −67.61194 |  | 0.3211 |
| VASP | r2scan+rvv10 (spin) | 600 | Li4Mn2Si2 | 13.847 | 15 | −67.71575 | −0.046 | 0.0260 |
| VASP | r2scan+rvv10 (spin) | 500 | Li4Mn2Si2 | 13.847 | 32 | −68.17263 |  | 0.3548 |
| VASP | r2scan+rvv10 (spin) | 500 | Li4Mn2Si2 | 13.847 | 32 | −67.72866 |  | 0.0411 |
| VASP | r2scan+rvv10 (spin) | 500 | Li8Mn4Si4 | 13.847 | 24 | −135.27144 |  | 0.0488 |
| VASP | r2scan+rvv10 (spin) | 500 | Li4Mn2Si2 | 13.847 | 39 | −67.71478 |  | 0.0493 |
| VASP | r2scan+rvv10 (spin) | 500 | Li8Mn4Si4 | 13.847 | 30 | −135.96161 |  | 0.2208 |
| VASP | r2scan+rvv10 (spin) | 500 | Li8Mn4Si4 | 13.847 | 24 | −136.32172 |  | 0.3240 |
| VASP | r2scan+rvv10 (spin) | 500 | Li8Mn4Si4 | 13.847 | 35 | −135.73868 |  | 0.3537 |
| VASP | r2scan+rvv10 (spin) | 600 | Li4Mn2Si2 | 13.796 | 9 | −68.22322 | 0.065 | 0.0134 |
| VASP | r2scan+rvv10 (spin) | 600 | Li4Mn2Si2 | 13.796 | 30 | −68.23165 | 0.013 | 0.0175 |
